# Powder patterns and thermal motion: K6Rb6Tl6Hg7Au7F32, polymorph S36

DFT here is VASP in r²SCAN+rVV10.

The nominal charges in K6Rb6Tl6Hg7Au7F32 are K +1, Rb +1, Tl +1, Hg +1, Au +1 and F -1.

Conventional cell of polymorph S36 at 300 K, from DFT's static cell and the learned potential's expansion by zero-point and thermal motion together
| Space group | a (Å) | b | c | α (°) | β | γ |
| --- | --- | --- | --- | --- | --- | --- |
| P1 | 6.958 | 11.179 | 16.721 | 74.9 | 80.3 | 83.5 |

Its highest X-ray peaks from 2θ = 3.1° to 70°, simulated for a wavelength of 1.5406 Å and lines 0.12° wide, each given by the reflection that adds the most at its top
| h k l | d (Å) | 2θ (°) | Peak's height (highest = 100) |
| --- | --- | --- | --- |
| 0 0 1 | 15.971 | 5.53 | 100 |
| 0 1 0 | 10.763 | 8.21 | 19 |
| 0 1 1 | 10.167 | 8.69 | 10 |
| 0 0 2 | 7.986 | 11.07 | 10 |
| 2 3 −1 | 2.431 | 36.95 | 6 |
| 1 0 7 | 2.265 | 39.77 | 5 |

Mean square displacements in S36 at 300 K, in the learned potential (Å²)
| F | K | Rb | Au | Hg | Tl |
| --- | --- | --- | --- | --- | --- |
| 0.0294 | 0.0309 | 0.0246 | 0.0155 | 0.0205 | 0.0183 |

Limits and warnings
Texture, absorption, anomalous scattering and diffuse scattering are left out.
The peaks' angles have no error bar, since the learned potential's relaxed structure is too far from DFT's for their lines to be compared.
Neutrons are strongly absorbed by natural Hg, and that absorption is left out.
For these phonons DFT's structure of S36 was relaxed afresh in the learned potential, which changed it by 1.5% in volume and up to 1.04 Å in an atom's place. Only the thermal motion and expansion come from the result, which can differ from the search's structure too.
In S36 42% of the rms force at 300 K isn't harmonic, so its values at that temperature and above are rough.
No separate long-range electric term is added to the phonons, so the splitting of longitudinal from transverse optical modes is missing at Γ and rough near it.
